# A shear to the peak of the stress for F1-1: LuTiFeIrPt

Its self-consistent runs, the preliminary ones and those for corrections included. Energies and band edges depend on the cutoff and k-points, and different programs and functionals share no zero
| Program | Functional | Cutoff (eV) | Cell | Å³/atom | k-points | Energy (eV) | Pressure (GPa) | Largest force (eV/Å) |
| --- | --- | --- | --- | --- | --- | --- | --- | --- |
| Our DFT code | r2scan+rvv10 (spin) | 500 | Lu4Ti4Fe4Ir4Pt4 | 16.299 | 14 | −184853.00188 | 0.680 | 0.4108 |
| Our DFT code | r2scan+rvv10 (spin) | 500 | Lu4Ti4Fe4Ir4Pt4 | 16.249 | 40 | −184853.17774 | 0.004 | 0.0007 |
| Our DFT code | r2scan+rvv10 (spin) | 500 | Lu4Ti4Fe4Ir4Pt4 | 16.249 | 75 | −184853.17321 | 0.015 | 0.0032 |
| Our DFT code | r2scan+rvv10 (spin) | 500 | Lu4Ti4Fe4Ir4Pt4 | 16.249 | 65 | −184853.15825 | 0.041 | 0.0018 |
| Our DFT code | r2scan+rvv10 (spin) | 500 | Lu4Ti4Fe4Ir4Pt4 | 16.412 | 65 | −184853.13742 | −1.741 | 0.0006 |
| Our DFT code | r2scan+rvv10 (spin) | 500 | Lu4Ti4Fe4Ir4Pt4 | 16.412 | 65 | −184853.13546 | −1.473 | 0.0017 |
| Our DFT code | r2scan+rvv10 (spin) | 500 | Lu4Ti4Fe4Ir4Pt4 | 16.412 | 65 | −184853.13469 | −1.522 | 0.0003 |
| Our DFT code | r2scan+rvv10 (spin) | 500 | Lu4Ti4Fe4Ir4Pt4 | 16.245 | 65 | −184853.15942 | 0.005 | 0.0003 |
| Our DFT code | r2scan+rvv10 (spin) | 500 | Lu4Ti4Fe4Ir4Pt4 | 16.229 | 65 | −184852.94035 | 0.052 | 0.0014 |
| Our DFT code | r2scan+rvv10 (spin) | 500 | Lu4Ti4Fe4Ir4Pt4 | 16.259 | 65 | −184852.94503 | −0.009 | 0.0012 |
| Our DFT code | r2scan+rvv10 (spin) | 500 | Lu4Ti4Fe4Ir4Pt4 | 16.259 | 65 | −184852.94491 | 0.002 | 0.0005 |
| Our DFT code | r2scan+rvv10 (spin) | 500 | Lu4Ti4Fe4Ir4Pt4 | 16.279 | 65 | −184852.28504 | 0.269 | 0.0032 |
| Our DFT code | r2scan+rvv10 (spin) | 500 | Lu4Ti4Fe4Ir4Pt4 | 16.304 | 65 | −184852.28743 | −0.002 | 0.0045 |
| Our DFT code | r2scan+rvv10 (spin) | 500 | Lu4Ti4Fe4Ir4Pt4 | 16.348 | 65 | −184851.27318 | 0.285 | 0.0095 |
| Our DFT code | r2scan+rvv10 (spin) | 500 | Lu4Ti4Fe4Ir4Pt4 | 16.370 | 65 | −184851.28068 | 0.020 | 0.0111 |
| Our DFT code | r2scan+rvv10 (spin) | 500 | Lu4Ti4Fe4Ir4Pt4 | 16.369 | 65 | −184851.28538 | −0.003 | 0.0094 |
| Our DFT code | r2scan+rvv10 (spin) | 500 | Lu4Ti4Fe4Ir4Pt4 | 16.431 | 65 | −184850.99788 | 1.147 | 0.0065 |
| Our DFT code | r2scan+rvv10 (spin) | 500 | Lu4Ti4Fe4Ir4Pt4 | 16.421 | 65 | −184851.07454 | 0.284 | 0.0007 |
| Our DFT code | r2scan+rvv10 (spin) | 500 | Lu4Ti4Fe4Ir4Pt4 | 16.492 | 65 | −184851.10213 | −0.113 | 0.0016 |
| Our DFT code | r2scan+rvv10 (spin) | 500 | Lu4Ti4Fe4Ir4Pt4 | 16.477 | 65 | −184851.10647 | −0.037 | 0.0080 |
| Our DFT code | r2scan+rvv10 (spin) | 500 | Lu4Ti4Fe4Ir4Pt4 | 16.472 | 65 | −184851.10720 | 0.003 | 0.0057 |
| Our DFT code | r2scan+rvv10 (spin) | 500 | Lu4Ti4Fe4Ir4Pt4 | 16.337 | 65 | −184851.82156 | −0.023 | 0.0085 |
| Our DFT code | r2scan+rvv10 (spin) | 500 | Lu4Ti4Fe4Ir4Pt4 | 16.336 | 65 | −184851.82151 | −0.015 | 0.0047 |
| Our DFT code | r2scan+rvv10 (spin) | 500 | Lu4Ti4Fe4Ir4Pt4 | 16.401 | 65 | −184850.70605 | 0.160 | 0.0058 |
| Our DFT code | r2scan+rvv10 (spin) | 500 | Lu4Ti4Fe4Ir4Pt4 | 16.390 | 65 | −184850.75346 | 0.142 | 0.0083 |
| Our DFT code | r2scan+rvv10 (spin) | 500 | Lu4Ti4Fe4Ir4Pt4 | 16.409 | 65 | −184850.74286 | 0.054 | 0.0044 |
| Our DFT code | r2scan+rvv10 (spin) | 500 | Lu4Ti4Fe4Ir4Pt4 | 16.412 | 65 | −184850.74687 | −0.003 | 0.0092 |
| Our DFT code | r2scan+rvv10 (spin) | 500 | Lu4Ti4Fe4Ir4Pt4 | 16.353 | 65 | −184851.56082 | −0.013 | 0.0048 |
